# Tests for magnetic moments: KY6AgAuBr21

The nominal charges in KY6AgAuBr21 are K +1, Y +3, Ag +1, Au +1 and Br -1.

Our DFT code, spin-polarised r²SCAN, polymorph F1 (state F1-1), seeded moments: parallel (some lines and columns)
Crystal: 60 atoms, lattice volume = 2007.293 Å³
Starting moments: Σ|m| = 60 μB on 60 of 60 sites
SCF iter   1: F=-208102.711222 eV  dr2=2.94e2  M=10.343 μB ∫|m|=12.597 μB
SCF iter   2: F=-208321.180296 eV  dr2=4.79e1  M=0.000 μB ∫|m|=3.498 μB
SCF iter  10: F=-208349.430806 eV  dr2=1.47e-3  M=0.000 μB ∫|m|=0.132 μB
SCF iter  18: F=-208349.432555 eV  dr2=2.82e-9  M=0.000 μB ∫|m|=0.000 μB
SCF converged after 18 iterations
Magnetization: 0.0000 μB (260.0000 up, 260.0000 down)
Absolute magnetization: 0.0001 μB (∫|ρ↑−ρ↓|, with the PAW one-centre terms)
E sigma→0 (E₀):  -208349.432555 eV

Our DFT code, spin-polarised r²SCAN, polymorph F1 (state F1-1), seeded moments: opposed 1 (some lines and columns)
Crystal: 60 atoms, lattice volume = 2007.293 Å³
Starting moments: Σ|m| = 60 μB on 60 of 60 sites
SCF iter   1: F=-208190.933300 eV  dr2=2.01e2  M=-3.819 μB ∫|m|=11.941 μB
SCF iter   2: F=-208316.163453 eV  dr2=5.37e1  M=0.000 μB ∫|m|=5.792 μB
SCF iter  10: F=-208349.430532 eV  dr2=1.47e-3  M=0.000 μB ∫|m|=0.163 μB
SCF iter  18: F=-208349.432555 eV  dr2=2.65e-9  M=0.000 μB ∫|m|=0.000 μB
SCF converged after 18 iterations
Magnetization: 0.0000 μB (260.0000 up, 260.0000 down)
Absolute magnetization: 0.0001 μB (∫|ρ↑−ρ↓|, with the PAW one-centre terms)
E sigma→0 (E₀):  -208349.432555 eV

Our DFT code, spin-polarised r²SCAN, polymorph F1 (state F1-1), seeded moments: opposed 2 (some lines and columns)
Crystal: 60 atoms, lattice volume = 2007.293 Å³
Starting moments: Σ|m| = 60 μB on 60 of 60 sites
SCF iter   1: F=-208173.470232 eV  dr2=2.20e2  M=-0.805 μB ∫|m|=12.107 μB
SCF iter   2: F=-208318.132316 eV  dr2=5.11e1  M=0.000 μB ∫|m|=5.184 μB
SCF iter  10: F=-208349.430671 eV  dr2=1.26e-3  M=0.000 μB ∫|m|=0.152 μB
SCF iter  18: F=-208349.432555 eV  dr2=2.22e-9  M=0.000 μB ∫|m|=0.000 μB
SCF converged after 18 iterations
Magnetization: 0.0000 μB (260.0000 up, 260.0000 down)
Absolute magnetization: 0.0001 μB (∫|ρ↑−ρ↓|, with the PAW one-centre terms)
E sigma→0 (E₀):  -208349.432555 eV

Our DFT code, spin-polarised r²SCAN, polymorph F3-1, seeded moments: parallel (some lines and columns)
Crystal: 60 atoms, lattice volume = 2014.513 Å³
Starting moments: Σ|m| = 60 μB on 60 of 60 sites
SCF iter   1: F=-207942.618371 eV  dr2=4.64e2  M=9.887 μB ∫|m|=11.994 μB
SCF iter   2: F=-208326.956653 eV  dr2=4.00e1  M=0.000 μB ∫|m|=3.373 μB
SCF iter  10: F=-208349.460009 eV  dr2=2.62e-3  M=0.000 μB ∫|m|=0.059 μB
SCF iter  19: F=-208349.461902 eV  dr2=6.92e-10  M=0.000 μB ∫|m|=0.000 μB
SCF converged after 19 iterations
Magnetization: 0.0000 μB (260.0000 up, 260.0000 down)
Absolute magnetization: 0.0000 μB (∫|ρ↑−ρ↓|, with the PAW one-centre terms)
E sigma→0 (E₀):  -208349.461902 eV

Our DFT code, spin-polarised r²SCAN, polymorph F3-1, seeded moments: opposed 1 (some lines and columns)
Crystal: 60 atoms, lattice volume = 2014.513 Å³
Starting moments: Σ|m| = 60 μB on 60 of 60 sites
SCF iter   1: F=-207967.896527 eV  dr2=4.38e2  M=-2.322 μB ∫|m|=14.837 μB
SCF iter   2: F=-208316.663888 eV  dr2=5.43e1  M=0.000 μB ∫|m|=5.463 μB
SCF iter  10: F=-208349.459982 eV  dr2=1.08e-3  M=0.000 μB ∫|m|=0.168 μB
SCF iter  18: F=-208349.461902 eV  dr2=2.36e-9  M=0.000 μB ∫|m|=0.000 μB
SCF converged after 18 iterations
Magnetization: 0.0000 μB (260.0000 up, 260.0000 down)
Absolute magnetization: 0.0001 μB (∫|ρ↑−ρ↓|, with the PAW one-centre terms)
E sigma→0 (E₀):  -208349.461902 eV

Our DFT code, spin-polarised r²SCAN, polymorph F3-1, seeded moments: opposed 2 (some lines and columns)
Crystal: 60 atoms, lattice volume = 2014.513 Å³
Starting moments: Σ|m| = 60 μB on 60 of 60 sites
SCF iter   1: F=-207968.790869 eV  dr2=4.37e2  M=5.345 μB ∫|m|=15.026 μB
SCF iter   2: F=-208314.685158 eV  dr2=5.71e1  M=0.000 μB ∫|m|=5.560 μB
SCF iter  10: F=-208349.459903 eV  dr2=1.56e-3  M=0.000 μB ∫|m|=0.170 μB
SCF iter  18: F=-208349.461902 eV  dr2=3.51e-9  M=0.000 μB ∫|m|=0.000 μB
SCF converged after 18 iterations
Magnetization: 0.0000 μB (260.0000 up, 260.0000 down)
Absolute magnetization: 0.0001 μB (∫|ρ↑−ρ↓|, with the PAW one-centre terms)
E sigma→0 (E₀):  -208349.461902 eV

Our DFT code, spin-polarised r²SCAN, polymorph F2-3, seeded moments: parallel (some lines and columns)
Crystal: 60 atoms, lattice volume = 2015.532 Å³
Starting moments: Σ|m| = 60 μB on 60 of 60 sites
SCF iter   1: F=-207941.577316 eV  dr2=4.65e2  M=9.974 μB ∫|m|=12.071 μB
SCF iter   2: F=-208319.414462 eV  dr2=5.14e1  M=0.000 μB ∫|m|=3.433 μB
SCF iter  10: F=-208349.430025 eV  dr2=8.84e-4  M=0.000 μB ∫|m|=0.140 μB
SCF iter  18: F=-208349.430514 eV  dr2=2.26e-9  M=0.000 μB ∫|m|=0.000 μB
SCF converged after 18 iterations
Magnetization: 0.0000 μB (260.0000 up, 260.0000 down)
Absolute magnetization: 0.0001 μB (∫|ρ↑−ρ↓|, with the PAW one-centre terms)
E sigma→0 (E₀):  -208349.430514 eV

Our DFT code, spin-polarised r²SCAN, polymorph F2-3, seeded moments: opposed 1 (some lines and columns)
Crystal: 60 atoms, lattice volume = 2015.532 Å³
Starting moments: Σ|m| = 60 μB on 60 of 60 sites
SCF iter   1: F=-207971.865154 eV  dr2=4.34e2  M=-2.311 μB ∫|m|=14.796 μB
SCF iter   2: F=-208316.065850 eV  dr2=5.52e1  M=0.000 μB ∫|m|=5.460 μB
SCF iter  10: F=-208349.428543 eV  dr2=1.15e-3  M=0.000 μB ∫|m|=0.172 μB
SCF iter  18: F=-208349.430514 eV  dr2=2.78e-9  M=0.000 μB ∫|m|=0.000 μB
SCF converged after 18 iterations
Magnetization: 0.0000 μB (260.0000 up, 260.0000 down)
Absolute magnetization: 0.0001 μB (∫|ρ↑−ρ↓|, with the PAW one-centre terms)
E sigma→0 (E₀):  -208349.430514 eV

Our DFT code, spin-polarised r²SCAN, polymorph F2-3, seeded moments: opposed 2 (some lines and columns)
Crystal: 60 atoms, lattice volume = 2015.532 Å³
Starting moments: Σ|m| = 60 μB on 60 of 60 sites
SCF iter   1: F=-207984.095352 eV  dr2=4.21e2  M=6.221 μB ∫|m|=14.520 μB
SCF iter   2: F=-208316.253763 eV  dr2=5.49e1  M=0.000 μB ∫|m|=5.309 μB
SCF iter  10: F=-208349.428578 eV  dr2=1.24e-3  M=0.000 μB ∫|m|=0.166 μB
SCF iter  18: F=-208349.430514 eV  dr2=2.57e-9  M=0.000 μB ∫|m|=0.000 μB
SCF converged after 18 iterations
Magnetization: 0.0000 μB (260.0000 up, 260.0000 down)
Absolute magnetization: 0.0001 μB (∫|ρ↑−ρ↓|, with the PAW one-centre terms)
E sigma→0 (E₀):  -208349.430514 eV

Our DFT code, spin-polarised r²SCAN, polymorph F2-4, seeded moments: parallel (some lines and columns)
Crystal: 60 atoms, lattice volume = 2013.989 Å³
Starting moments: Σ|m| = 60 μB on 60 of 60 sites
SCF iter   1: F=-207994.325840 eV  dr2=4.09e2  M=9.392 μB ∫|m|=11.493 μB
SCF iter   2: F=-208318.892037 eV  dr2=5.21e1  M=0.000 μB ∫|m|=3.434 μB
SCF iter  10: F=-208349.419723 eV  dr2=1.65e-3  M=0.000 μB ∫|m|=0.137 μB
SCF iter  18: F=-208349.421474 eV  dr2=4.13e-9  M=0.000 μB ∫|m|=0.000 μB
SCF converged after 18 iterations
Magnetization: 0.0000 μB (260.0000 up, 260.0000 down)
Absolute magnetization: 0.0001 μB (∫|ρ↑−ρ↓|, with the PAW one-centre terms)
E sigma→0 (E₀):  -208349.421474 eV

Our DFT code, spin-polarised r²SCAN, polymorph F2-4, seeded moments: opposed 1 (some lines and columns)
Crystal: 60 atoms, lattice volume = 2013.989 Å³
Starting moments: Σ|m| = 60 μB on 60 of 60 sites
SCF iter   1: F=-208005.699463 eV  dr2=3.97e2  M=-2.249 μB ∫|m|=15.551 μB
SCF iter   2: F=-208319.258314 eV  dr2=5.04e1  M=0.000 μB ∫|m|=5.923 μB
SCF iter  10: F=-208349.419449 eV  dr2=1.05e-3  M=0.000 μB ∫|m|=0.190 μB
SCF iter  18: F=-208349.421474 eV  dr2=2.09e-9  M=0.000 μB ∫|m|=0.000 μB
SCF converged after 18 iterations
Magnetization: 0.0000 μB (260.0000 up, 260.0000 down)
Absolute magnetization: 0.0001 μB (∫|ρ↑−ρ↓|, with the PAW one-centre terms)
E sigma→0 (E₀):  -208349.421474 eV

Our DFT code, spin-polarised r²SCAN, polymorph F2-4, seeded moments: opposed 2 (some lines and columns)
Crystal: 60 atoms, lattice volume = 2013.989 Å³
Starting moments: Σ|m| = 60 μB on 60 of 60 sites
SCF iter   1: F=-208001.971654 eV  dr2=4.01e2  M=-0.318 μB ∫|m|=14.043 μB
SCF iter   2: F=-208319.426966 eV  dr2=5.04e1  M=0.000 μB ∫|m|=5.089 μB
SCF iter  10: F=-208349.419569 eV  dr2=1.01e-3  M=0.000 μB ∫|m|=0.168 μB
SCF iter  18: F=-208349.421474 eV  dr2=2.17e-9  M=0.000 μB ∫|m|=0.000 μB
SCF converged after 18 iterations
Magnetization: 0.0000 μB (260.0000 up, 260.0000 down)
Absolute magnetization: 0.0001 μB (∫|ρ↑−ρ↓|, with the PAW one-centre terms)
E sigma→0 (E₀):  -208349.421474 eV

Our DFT code, spin-polarised r²SCAN, polymorph F2-6, seeded moments: parallel (some lines and columns)
Crystal: 60 atoms, lattice volume = 2011.867 Å³
Starting moments: Σ|m| = 60 μB on 60 of 60 sites
SCF iter   1: F=-208034.777112 eV  dr2=3.67e2  M=8.394 μB ∫|m|=10.629 μB
SCF iter   2: F=-208318.812583 eV  dr2=5.19e1  M=0.000 μB ∫|m|=3.420 μB
SCF iter  10: F=-208349.432816 eV  dr2=1.83e-3  M=0.000 μB ∫|m|=0.134 μB
SCF iter  18: F=-208349.434629 eV  dr2=4.06e-9  M=0.000 μB ∫|m|=0.000 μB
SCF converged after 18 iterations
Magnetization: 0.0000 μB (260.0000 up, 260.0000 down)
Absolute magnetization: 0.0001 μB (∫|ρ↑−ρ↓|, with the PAW one-centre terms)
E sigma→0 (E₀):  -208349.434629 eV

Our DFT code, spin-polarised r²SCAN, polymorph F2-6, seeded moments: opposed 1 (some lines and columns)
Crystal: 60 atoms, lattice volume = 2011.867 Å³
Starting moments: Σ|m| = 60 μB on 60 of 60 sites
SCF iter   1: F=-208040.325367 eV  dr2=3.61e2  M=-2.880 μB ∫|m|=13.709 μB
SCF iter   2: F=-208319.624341 eV  dr2=4.97e1  M=0.000 μB ∫|m|=5.410 μB
SCF iter  10: F=-208349.432694 eV  dr2=1.14e-3  M=0.000 μB ∫|m|=0.172 μB
SCF iter  18: F=-208349.434629 eV  dr2=2.34e-9  M=0.000 μB ∫|m|=0.000 μB
SCF converged after 18 iterations
Magnetization: 0.0000 μB (260.0000 up, 260.0000 down)
Absolute magnetization: 0.0001 μB (∫|ρ↑−ρ↓|, with the PAW one-centre terms)
E sigma→0 (E₀):  -208349.434629 eV

Our DFT code, spin-polarised r²SCAN, polymorph F2-6, seeded moments: opposed 2 (some lines and columns)
Crystal: 60 atoms, lattice volume = 2011.867 Å³
Starting moments: Σ|m| = 60 μB on 60 of 60 sites
SCF iter   1: F=-208042.361235 eV  dr2=3.59e2  M=-2.720 μB ∫|m|=13.303 μB
SCF iter   2: F=-208320.483493 eV  dr2=4.86e1  M=0.000 μB ∫|m|=5.066 μB
SCF iter  10: F=-208349.432698 eV  dr2=1.04e-3  M=0.000 μB ∫|m|=0.169 μB
SCF iter  18: F=-208349.434629 eV  dr2=2.23e-9  M=0.000 μB ∫|m|=0.000 μB
SCF converged after 18 iterations
Magnetization: 0.0000 μB (260.0000 up, 260.0000 down)
Absolute magnetization: 0.0001 μB (∫|ρ↑−ρ↓|, with the PAW one-centre terms)
E sigma→0 (E₀):  -208349.434629 eV

Our DFT code, spin-polarised r²SCAN, polymorph F3 (state F3-2), seeded moments: parallel (some lines and columns)
Crystal: 60 atoms, lattice volume = 2025.031 Å³
Starting moments: Σ|m| = 60 μB on 60 of 60 sites
SCF iter   1: F=-207985.212640 eV  dr2=4.17e2  M=10.661 μB ∫|m|=12.588 μB
SCF iter   2: F=-208322.971764 eV  dr2=4.56e1  M=0.000 μB ∫|m|=3.445 μB
SCF iter  10: F=-208349.410859 eV  dr2=1.52e-3  M=0.000 μB ∫|m|=0.132 μB
SCF iter  18: F=-208349.412616 eV  dr2=3.08e-9  M=0.000 μB ∫|m|=0.000 μB
SCF converged after 18 iterations
Magnetization: 0.0000 μB (260.0000 up, 260.0000 down)
Absolute magnetization: 0.0001 μB (∫|ρ↑−ρ↓|, with the PAW one-centre terms)
E sigma→0 (E₀):  -208349.412616 eV

Our DFT code, spin-polarised r²SCAN, polymorph F3 (state F3-2), seeded moments: opposed 1 (some lines and columns)
Crystal: 60 atoms, lattice volume = 2025.031 Å³
Starting moments: Σ|m| = 60 μB on 60 of 60 sites
SCF iter   1: F=-208034.063855 eV  dr2=3.66e2  M=-0.463 μB ∫|m|=14.690 μB
SCF iter   2: F=-208320.521211 eV  dr2=4.80e1  M=0.000 μB ∫|m|=5.667 μB
SCF iter  10: F=-208349.410420 eV  dr2=1.97e-3  M=0.000 μB ∫|m|=0.167 μB
SCF iter  19: F=-208349.412616 eV  dr2=8.34e-10  M=0.000 μB ∫|m|=0.000 μB
SCF converged after 19 iterations
Magnetization: 0.0000 μB (260.0000 up, 260.0000 down)
Absolute magnetization: 0.0000 μB (∫|ρ↑−ρ↓|, with the PAW one-centre terms)
E sigma→0 (E₀):  -208349.412616 eV

Our DFT code, spin-polarised r²SCAN, polymorph F3 (state F3-2), seeded moments: opposed 2 (some lines and columns)
Crystal: 60 atoms, lattice volume = 2025.031 Å³
Starting moments: Σ|m| = 60 μB on 60 of 60 sites
SCF iter   1: F=-208022.961500 eV  dr2=3.77e2  M=5.744 μB ∫|m|=13.619 μB
SCF iter   2: F=-208319.182121 eV  dr2=5.02e1  M=0.000 μB ∫|m|=5.094 μB
SCF iter  10: F=-208349.410386 eV  dr2=2.54e-3  M=0.000 μB ∫|m|=0.152 μB
SCF iter  19: F=-208349.412616 eV  dr2=1.01e-9  M=0.000 μB ∫|m|=0.000 μB
SCF converged after 19 iterations
Magnetization: 0.0000 μB (260.0000 up, 260.0000 down)
Absolute magnetization: 0.0000 μB (∫|ρ↑−ρ↓|, with the PAW one-centre terms)
E sigma→0 (E₀):  -208349.412616 eV

Our DFT code, spin-polarised r²SCAN, polymorph S16, seeded moments: parallel (some lines and columns)
Crystal: 60 atoms, lattice volume = 2020.632 Å³
Starting moments: Σ|m| = 60 μB on 60 of 60 sites
SCF iter   1: F=-208192.410106 eV  dr2=1.97e2  M=5.755 μB ∫|m|=8.574 μB
SCF iter   2: F=-208326.593349 eV  dr2=3.93e1  M=0.000 μB ∫|m|=3.372 μB
SCF iter  10: F=-208349.406401 eV  dr2=8.66e-4  M=0.000 μB ∫|m|=0.139 μB
SCF iter  18: F=-208349.406891 eV  dr2=1.66e-9  M=0.000 μB ∫|m|=0.000 μB
SCF converged after 18 iterations
Magnetization: 0.0000 μB (260.0000 up, 260.0000 down)
Absolute magnetization: 0.0001 μB (∫|ρ↑−ρ↓|, with the PAW one-centre terms)
E sigma→0 (E₀):  -208349.406891 eV

Our DFT code, spin-polarised r²SCAN, polymorph S16, seeded moments: opposed 1 (some lines and columns)
Crystal: 60 atoms, lattice volume = 2020.632 Å³
Starting moments: Σ|m| = 60 μB on 60 of 60 sites
SCF iter   1: F=-208235.983336 eV  dr2=1.51e2  M=0.000 μB ∫|m|=10.604 μB
SCF iter   2: F=-208324.398545 eV  dr2=4.13e1  M=0.000 μB ∫|m|=5.645 μB
SCF iter  10: F=-208349.406189 eV  dr2=6.56e-4  M=0.000 μB ∫|m|=0.166 μB
SCF iter  18: F=-208349.406891 eV  dr2=1.52e-9  M=0.000 μB ∫|m|=0.000 μB
SCF converged after 18 iterations
Magnetization: 0.0000 μB (260.0000 up, 260.0000 down)
Absolute magnetization: 0.0001 μB (∫|ρ↑−ρ↓|, with the PAW one-centre terms)
E sigma→0 (E₀):  -208349.406891 eV

Our DFT code, spin-polarised r²SCAN, polymorph S16, seeded moments: opposed 2 (some lines and columns)
Crystal: 60 atoms, lattice volume = 2020.632 Å³
Starting moments: Σ|m| = 60 μB on 60 of 60 sites
SCF iter   1: F=-208233.131547 eV  dr2=1.54e2  M=0.122 μB ∫|m|=9.821 μB
SCF iter   2: F=-208323.430119 eV  dr2=4.29e1  M=0.000 μB ∫|m|=5.118 μB
SCF iter  10: F=-208349.406179 eV  dr2=8.70e-4  M=0.000 μB ∫|m|=0.160 μB
SCF iter  18: F=-208349.406891 eV  dr2=2.21e-9  M=0.000 μB ∫|m|=0.000 μB
SCF converged after 18 iterations
Magnetization: 0.0000 μB (260.0000 up, 260.0000 down)
Absolute magnetization: 0.0001 μB (∫|ρ↑−ρ↓|, with the PAW one-centre terms)
E sigma→0 (E₀):  -208349.406891 eV

Our DFT code, spin-polarised r²SCAN, polymorph S25, seeded moments: parallel (some lines and columns)
Crystal: 60 atoms, lattice volume = 2029.102 Å³
Starting moments: Σ|m| = 60 μB on 60 of 60 sites
SCF iter   1: F=-208012.690788 eV  dr2=3.85e2  M=9.270 μB ∫|m|=11.335 μB
SCF iter   2: F=-208322.119475 eV  dr2=4.63e1  M=0.000 μB ∫|m|=3.417 μB
SCF iter  10: F=-208349.412760 eV  dr2=1.84e-3  M=0.000 μB ∫|m|=0.133 μB
SCF iter  18: F=-208349.414953 eV  dr2=5.24e-9  M=0.000 μB ∫|m|=0.000 μB
SCF converged after 18 iterations
Magnetization: 0.0000 μB (260.0000 up, 260.0000 down)
Absolute magnetization: 0.0001 μB (∫|ρ↑−ρ↓|, with the PAW one-centre terms)
E sigma→0 (E₀):  -208349.414953 eV

Our DFT code, spin-polarised r²SCAN, polymorph S25, seeded moments: opposed 1 (some lines and columns)
Crystal: 60 atoms, lattice volume = 2029.102 Å³
Starting moments: Σ|m| = 60 μB on 60 of 60 sites
SCF iter   1: F=-208040.900844 eV  dr2=3.56e2  M=-2.874 μB ∫|m|=13.699 μB
SCF iter   2: F=-208321.657111 eV  dr2=4.58e1  M=0.000 μB ∫|m|=5.479 μB
SCF iter  10: F=-208349.412588 eV  dr2=1.33e-3  M=0.000 μB ∫|m|=0.167 μB
SCF iter  18: F=-208349.414953 eV  dr2=3.88e-9  M=0.000 μB ∫|m|=0.000 μB
SCF converged after 18 iterations
Magnetization: 0.0000 μB (260.0000 up, 260.0000 down)
Absolute magnetization: 0.0001 μB (∫|ρ↑−ρ↓|, with the PAW one-centre terms)
E sigma→0 (E₀):  -208349.414953 eV

Our DFT code, spin-polarised r²SCAN, polymorph S25, seeded moments: opposed 2 (some lines and columns)
Crystal: 60 atoms, lattice volume = 2029.102 Å³
Starting moments: Σ|m| = 60 μB on 60 of 60 sites
SCF iter   1: F=-208031.264118 eV  dr2=3.66e2  M=1.550 μB ∫|m|=14.043 μB
SCF iter   2: F=-208322.065753 eV  dr2=4.52e1  M=0.000 μB ∫|m|=5.499 μB
SCF iter  10: F=-208349.412548 eV  dr2=1.38e-3  M=0.000 μB ∫|m|=0.171 μB
SCF iter  18: F=-208349.414953 eV  dr2=3.96e-9  M=0.000 μB ∫|m|=0.000 μB
SCF converged after 18 iterations
Magnetization: 0.0000 μB (260.0000 up, 260.0000 down)
Absolute magnetization: 0.0001 μB (∫|ρ↑−ρ↓|, with the PAW one-centre terms)
E sigma→0 (E₀):  -208349.414953 eV
